# A pull to the peak of the stress for F2-1: Cs8Sr2Mn2HgPb3Br24

Its self-consistent runs, the preliminary ones and those for corrections included. Energies and band edges depend on the cutoff and k-points, and different programs and functionals share no zero. A gap that is reported also takes in k-points off these meshes
| Program | Functional | Cutoff (eV) | Cell | Å³/atom | k-points | Energy (eV) | Band edges on its mesh (eV) | Pressure (GPa) | Largest force (eV/Å) |
| --- | --- | --- | --- | --- | --- | --- | --- | --- | --- |
| Our DFT code | r2scan+rvv10 (spin) | 500 | Cs8Sr2Pb3Hg1Mn2Br24 | 36.624 | 6 | −177022.47875 | 3.2826 5.0908 | −0.082 | 0.0268 |
| Our DFT code | r2scan+rvv10 (spin) | 500 | Cs8Sr2Pb3Hg1Mn2Br24 | 36.482 | 6 | −177022.48237 | 3.3266 5.1171 | 0.000 | 0.0003 |
| Our DFT code | r2scan+rvv10 (spin) | 500 | Cs8Sr2Pb3Hg1Mn2Br24 | 36.491 | 19 | −177022.46519 | 3.2898 4.9910 | −0.001 | 0.0098 |
| Our DFT code | r2scan+rvv10 (spin) | 500 | Cs8Sr2Pb3Hg1Mn2Br24 | 36.650 | 7 | −177022.44870 | 3.2294 4.9054 | −0.143 | 0.0010 |
| Our DFT code | r2scan+rvv10 (spin) | 500 | Cs8Sr2Pb3Hg1Mn2Br24 | 37.017 | 7 | −177022.43041 | 3.1162 4.8080 | −0.359 | 0.0006 |
| Our DFT code | r2scan+rvv10 (spin) | 500 | Cs8Sr2Pb3Hg1Mn2Br24 | 37.017 | 7 | −177022.43209 | 3.1130 4.8128 | −0.355 | 0.0015 |
| Our DFT code | r2scan+rvv10 (spin) | 500 | Cs8Sr2Pb3Hg1Mn2Br24 | 36.648 | 7 | −177022.43834 | 3.2308 4.9078 | −0.139 | 0.0020 |
| Our DFT code | r2scan+rvv10 (spin) | 500 | Cs8Sr2Pb3Hg1Mn2Br24 | 36.648 | 7 | −177022.43983 | 3.2291 4.9033 | −0.146 | 0.0005 |
| Our DFT code | r2scan+rvv10 (spin) | 500 | Cs8Sr2Pb3Hg1Mn2Br24 | 36.648 | 7 | −177022.44935 | 3.2340 4.9272 | −0.126 | 0.0016 |
| Our DFT code | r2scan+rvv10 (spin) | 500 | Cs8Sr2Pb3Hg1Mn2Br24 | 36.600 | 7 | −177022.45149 | 3.2470 4.9312 | −0.103 | 0.0019 |
| Our DFT code | r2scan+rvv10 (spin) | 500 | Cs8Sr2Pb3Hg1Mn2Br24 | 36.895 | 7 | −177022.24265 | 3.1359 4.7953 | −0.353 | 0.0011 |
| Our DFT code | r2scan+rvv10 (spin) | 500 | Cs8Sr2Pb3Hg1Mn2Br24 | 36.991 | 7 | −177022.24373 | 3.1066 4.7639 | −0.407 | 0.0010 |
| Our DFT code | r2scan+rvv10 (spin) | 500 | Cs8Sr2Pb3Hg1Mn2Br24 | 37.451 | 7 | −177021.63074 | 2.9715 4.6513 | −0.655 | 0.0019 |
| Our DFT code | r2scan+rvv10 (spin) | 500 | Cs8Sr2Pb3Hg1Mn2Br24 | 37.610 | 7 | −177021.63336 | 2.9266 4.6021 | −0.725 | 0.0012 |
| Our DFT code | r2scan+rvv10 (spin) | 500 | Cs8Sr2Pb3Hg1Mn2Br24 | 38.172 | 7 | −177020.91412 | 2.9203 4.8814 | −0.502 | 0.0011 |
| Our DFT code | r2scan+rvv10 (spin) | 500 | Cs8Sr2Pb3Hg1Mn2Br24 | 38.444 | 7 | −177020.95701 | 2.8690 4.8588 | −0.584 | 0.0015 |
| Our DFT code | r2scan+rvv10 (spin) | 500 | Cs8Sr2Pb3Hg1Mn2Br24 | 38.402 | 7 | −177020.96877 | 2.8820 4.8973 | −0.516 | 0.0014 |
| Our DFT code | r2scan+rvv10 (spin) | 500 | Cs8Sr2Pb3Hg1Mn2Br24 | 38.376 | 7 | −177020.96922 | 2.8890 4.9047 | −0.506 | 0.0011 |
| Our DFT code | r2scan+rvv10 (spin) | 500 | Cs8Sr2Pb3Hg1Mn2Br24 | 37.307 | 7 | −177021.97962 | 3.0037 4.6545 | −0.598 | 0.0013 |
| Our DFT code | r2scan+rvv10 (spin) | 500 | Cs8Sr2Pb3Hg1Mn2Br24 | 37.898 | 7 | −177021.24173 | 2.9300 4.7473 | −0.605 | 0.0014 |
| Our DFT code | r2scan+rvv10 (spin) | 500 | Cs8Sr2Pb3Hg1Mn2Br24 | 38.083 | 7 | −177021.24752 | 2.8874 4.7242 | −0.632 | 0.0025 |
| Our DFT code | r2scan+rvv10 (spin) | 500 | Cs8Sr2Pb3Hg1Mn2Br24 | 38.153 | 7 | −177021.26228 | 2.8663 4.6919 | −0.673 | 0.0015 |
| Our DFT code | r2scan+rvv10 (spin) | 500 | Cs8Sr2Pb3Hg1Mn2Br24 | 38.116 | 7 | −177021.26324 | 2.8746 4.6955 | −0.664 | 0.0010 |
| Our DFT code | r2scan+rvv10 (spin) | 500 | Cs8Sr2Pb3Hg1Mn2Br24 | 37.461 | 7 | −177021.81550 | 2.9604 4.6172 | −0.672 | 0.0016 |
| Our DFT code | r2scan+rvv10 (spin) | 500 | Cs8Sr2Pb3Hg1Mn2Br24 | 37.864 | 7 | −177021.43404 | 2.8839 4.6018 | −0.780 | 0.0018 |
| Our DFT code | r2scan+rvv10 (spin) | 500 | Cs8Sr2Pb3Hg1Mn2Br24 | 37.831 | 7 | −177021.43754 | 2.8933 4.6174 | −0.774 | 0.0014 |
